# A pull to the peak of the stress for S1: Ba4Ti3Si3

Its self-consistent runs, the preliminary ones and those for corrections included. Energies and band edges depend on the cutoff and k-points, and different programs and functionals share no zero
| Program | Functional | Cutoff (eV) | Cell | Å³/atom | k-points | Energy (eV) | Pressure (GPa) | Largest force (eV/Å) |
| --- | --- | --- | --- | --- | --- | --- | --- | --- |
| Our DFT code | r2scan+rvv10 | 500 | Ba8Ti6Si6 | 34.568 | 15 | −66558.85416 | 0.000 | 0.0003 |
| Our DFT code | r2scan+rvv10 | 500 | Ba8Ti6Si6 | 34.568 | 25 | −66558.84585 | 0.008 | 0.0075 |
| Our DFT code | r2scan+rvv10 | 500 | Ba8Ti6Si6 | 34.718 | 25 | −66558.84273 | 0.082 | 0.0016 |
| Our DFT code | r2scan+rvv10 | 500 | Ba8Ti6Si6 | 35.212 | 25 | −66558.83854 | −0.278 | 0.0005 |
| Our DFT code | r2scan+rvv10 | 500 | Ba8Ti6Si6 | 34.874 | 25 | −66558.84463 | −0.032 | 0.0009 |
| Our DFT code | r2scan+rvv10 | 500 | Ba8Ti6Si6 | 35.786 | 25 | −66558.81093 | −0.263 | 0.0002 |
| Our DFT code | r2scan+rvv10 | 500 | Ba8Ti6Si6 | 35.684 | 25 | −66558.81125 | −0.191 | 0.0013 |
| Our DFT code | r2scan+rvv10 | 500 | Ba8Ti6Si6 | 36.744 | 25 | −66558.65376 | −0.407 | 0.0004 |
| Our DFT code | r2scan+rvv10 | 500 | Ba8Ti6Si6 | 36.786 | 25 | −66558.65396 | −0.433 | 0.0007 |
| Our DFT code | r2scan+rvv10 | 500 | Ba8Ti6Si6 | 37.869 | 25 | −66558.38846 | −0.533 | 0.0011 |
| Our DFT code | r2scan+rvv10 | 500 | Ba8Ti6Si6 | 37.957 | 25 | −66558.38901 | −0.584 | 0.0005 |
| Our DFT code | r2scan+rvv10 | 500 | Ba8Ti6Si6 | 39.114 | 25 | −66558.08843 | −0.478 | 0.0016 |
| Our DFT code | r2scan+rvv10 | 500 | Ba8Ti6Si6 | 39.235 | 25 | −66558.08930 | −0.536 | 0.0002 |
| Our DFT code | r2scan+rvv10 | 500 | Ba8Ti6Si6 | 37.373 | 25 | −66558.53146 | −0.532 | 0.0005 |
| Our DFT code | r2scan+rvv10 | 500 | Ba8Ti6Si6 | 38.596 | 25 | −66558.23658 | −0.603 | 0.0003 |
| Our DFT code | r2scan+rvv10 | 500 | Ba8Ti6Si6 | 38.915 | 25 | −66558.16113 | −0.580 | 0.0010 |
